# A search for the whole electrode reaction for S13: RbCu2BO3

Its self-consistent runs, the preliminary ones and those for corrections included. Energies and band edges depend on the cutoff and k-points, and different programs and functionals share no zero
| Program | Functional | Cutoff (eV) | Cell | Å³/atom | k-points | Energy (eV) | Pressure (GPa) | Largest force (eV/Å) |
| --- | --- | --- | --- | --- | --- | --- | --- | --- |
| VASP | r2scan+rvv10 (spin) | 500 | Cu2O2 | 10.677 | 42 | −35.73753 |  | 0.0055 |
| VASP | r2scan+rvv10 (spin) | 600 | Cu2O2 | 10.638 | 57 | −35.72753 | −0.045 | 0.0028 |
| VASP | r2scan+rvv10 | 500 | Cu2O2 | 10.638 | 86 | −35.61277 |  | 0.0047 |
| VASP | r2scan+rvv10 (spin) | 500 | Cu2O2 | 10.638 | 86 | −35.73979 |  | 0.0046 |
| VASP | r2scan+rvv10 (spin) | 500 | Cu2O2 | 10.638 | 86 | −35.78829 |  | 0.0045 |
| VASP | r2scan+rvv10 (spin) | 500 | Cu4O4 | 10.638 | 48 | −71.57900 |  | 0.0021 |
| VASP | r2scan+rvv10 (spin) | 500 | Cu4O4 | 10.638 | 48 | −71.57279 |  | 0.0023 |
| VASP | r2scan+rvv10 (spin) | 500 | Cu4O4 | 10.638 | 50 | −71.60524 |  | 0.1669 |
| VASP | r2scan+rvv10 (spin) | 500 | Cu2O2 | 10.638 | 95 | −35.73916 |  | 0.0037 |
| VASP | r2scan+rvv10 (spin) | 500 | Cu8O8 | 10.638 | 24 | −143.19533 |  | 0.0030 |
| VASP | r2scan+rvv10 (spin) | 500 | Cu4O4 | 10.638 | 44 | −71.63940 |  | 0.0031 |
| VASP | r2scan+rvv10 (spin) | 500 | Cu2O2 | 10.638 | 88 | −35.73870 |  | 0.0046 |
| VASP | r2scan+rvv10 (spin) | 600 | Cu4O4 | 10.655 | 21 | −71.61344 | 0.155 | 0.0060 |
| VASP | r2scan+rvv10 | 600 | Cu2O2 | 10.624 | 57 | −35.60778 | −0.083 | 0.0118 |
| VASP | r2scan+rvv10 (spin) | 600 | Cu4O4 | 10.655 | 58 | −71.61342 | −0.013 | 0.0072 |
| VASP | r2scan+rvv10 | 600 | Cu2O2 | 10.624 | 694 | −35.60685 | −0.086 | 0.0123 |
| VASP | r2scan+rvv10 (spin) | 500 | Rb6B6O12 | 16.156 | 6 | −267.52810 |  | 0.0870 |
| VASP | r2scan+rvv10 | 600 | Rb6B6O12 | 15.661 | 4 | −267.56928 | 0.025 | 0.0050 |
| VASP | r2scan+rvv10 | 600 | Rb6B6O12 | 15.661 | 13 | −267.57117 | 0.015 | 0.0049 |
| VASP | r2scan+rvv10 (spin) | 500 | Li8B7 | 10.120 | 10 | −87.21470 |  | 0.0824 |
| VASP | r2scan+rvv10 | 600 | Li8B7 | 10.092 | 14 | −87.23189 | 0.002 | 0.0067 |
| VASP | r2scan+rvv10 | 600 | Li8B7 | 10.092 | 42 | −87.24188 | −0.116 | 0.0066 |
| VASP | r2scan+rvv10 (spin) | 500 | Cu7Li1 | 11.500 | 26 | −77.95691 |  | 0.1118 |
| VASP | r2scan+rvv10 | 600 | Cu7Li1 | 11.353 | 50 | −77.89188 | 0.093 | 0.0103 |
| VASP | r2scan+rvv10 (spin) | 500 | Cu7Li1 | 11.353 | 146 | −77.91966 |  | 0.0197 |
| VASP | r2scan+rvv10 | 500 | Cu7Li1 | 11.353 | 146 | −77.91966 |  | 0.0212 |
| VASP | r2scan+rvv10 | 600 | Cu7Li1 | 11.353 | 272 | −77.86855 | −0.115 | 0.0181 |
| VASP | r2scan+rvv10 (spin) | 500 | Li2O1 | 7.961 | 16 | −19.90133 |  | 0.0000 |
| VASP | r2scan+rvv10 | 600 | Li2O1 | 7.968 | 10 | −19.90801 | 0.002 | 0.0000 |
| VASP | r2scan+rvv10 | 600 | Li2O1 | 7.968 | 35 | −19.90823 | 0.003 | 0.0000 |
| VASP | r2scan+rvv10 (spin) | 500 | Cu1 | 11.454 | 20 | −10.59247 |  | 0.0000 |
| VASP | r2scan+rvv10 | 600 | Cu1 | 11.268 | 72 | −10.54407 | −0.086 | 0.0000 |
| VASP | r2scan+rvv10 (spin) | 500 | Cu1 | 11.268 | 120 | −10.55269 |  | 0.0000 |
| VASP | r2scan+rvv10 | 500 | Cu1 | 11.268 | 120 | −10.55269 |  | 0.0000 |
| VASP | r2scan+rvv10 | 600 | Cu1 | 11.268 | 286 | −10.54507 | 0.047 | 0.0000 |
| VASP | r2scan+rvv10 (spin) | 500 | Rb1 | 95.681 | 12 | −15.84142 |  | 0.0000 |
| VASP | r2scan+rvv10 | 600 | Rb1 | 92.631 | 27 | −15.85300 | 0.000 | 0.0000 |
| VASP | r2scan+rvv10 | 600 | Rb1 | 92.631 | 126 | −15.86343 | −0.000 | 0.0000 |
